# A search for hops corrected by DFT for KV2AgO6: KRbV3AgO9

Its self-consistent runs
| Program | Functional | Cutoff (eV) | Cell | Å³/atom | k-points | Energy (eV) | Pressure (GPa) | Largest force (eV/Å) |
| --- | --- | --- | --- | --- | --- | --- | --- | --- |
| VASP | r2scan+rvv10 (charge +1) | 600 | K6Ag7V12O36 | 14.397 | 1 | −714.17187 | −0.316 | 0.3126 |
| VASP | r2scan+rvv10 (charge +1) | 600 | K6Ag7V12O36 | 14.397 | 1 | −714.21792 | −0.025 | 0.0623 |
| VASP | r2scan+rvv10 (charge +1) | 600 | K6Ag7V12O36 | 14.397 | 1 | −714.05534 | −0.932 | 0.2449 |
| VASP | r2scan+rvv10 (charge +1) | 600 | K6Ag7V12O36 | 14.397 | 1 | −714.09296 | −0.570 | 0.0582 |
| VASP | r2scan+rvv10 (charge +1) | 600 | K6Ag7V12O36 | 14.397 | 1 | −713.99780 | −0.190 | 0.2560 |
| VASP | r2scan+rvv10 (charge +1) | 600 | K6Ag7V12O36 | 14.397 | 1 | −714.07730 | −0.036 | 0.0836 |
| VASP | r2scan+rvv10 (charge +1) | 600 | K6Ag7V12O36 | 14.397 | 1 | −714.00136 | −0.169 | 0.2671 |
| VASP | r2scan+rvv10 (charge +1) | 600 | K6Ag7V12O36 | 14.397 | 1 | −714.08068 | −0.031 | 0.0832 |
| VASP | r2scan+rvv10 (charge +1) | 600 | K6Ag7V12O36 | 14.397 | 1 | −713.98430 | −0.177 | 0.3114 |
| VASP | r2scan+rvv10 (charge +1) | 600 | K6Ag7V12O36 | 14.397 | 1 | −714.07539 | −0.009 | 0.0964 |
| VASP | r2scan+rvv10 (charge +1) | 600 | K6Ag7V12O36 | 14.397 | 1 | −714.06416 | −0.874 | 0.2469 |
| VASP | r2scan+rvv10 (charge +1) | 600 | K6Ag7V12O36 | 14.397 | 1 | −714.09918 | −0.514 | 0.0487 |
| VASP | r2scan+rvv10 (charge +1) | 600 | K6Ag7V12O36 | 14.397 | 1 | −713.91904 | −0.197 | 0.3223 |
| VASP | r2scan+rvv10 (charge +1) | 600 | K6Ag7V12O36 | 14.397 | 1 | −714.03640 | 0.011 | 0.1467 |
| VASP | r2scan+rvv10 (charge +1) | 600 | K6Ag7V12O36 | 14.397 | 1 | −714.01243 | −0.128 | 0.3324 |
| VASP | r2scan+rvv10 (charge +1) | 600 | K6Ag7V12O36 | 14.397 | 1 | −714.08406 | 0.032 | 0.0945 |

Further known sources of error: an incomplete relaxation.
